# The study of self-trapping for S43: K2CrPdO5

Its other runs
| Program | Run | Functional | Cutoff or basis | Atoms | k-mesh | Energy (eV) | Levels round the gap (eV) |
| --- | --- | --- | --- | --- | --- | --- | --- |
| VASP | supercell | pbesol | 300 eV | 72 | one point | −463.32291 | 1.558 1.577 2.429 2.440 |
| VASP | supercell | r2scan+rvv10 | 420 eV | 72 | one point | −745.31442 | 1.163 1.183 2.221 2.228 |
| VASP | supercell distorted for a carrier | pbesol | 300 eV | 72 | one point | −463.16713 | 1.716 1.834 2.368 2.372 |
| VASP | supercell distorted for a carrier | pbesol | 300 eV | 72 | one point | −463.18715 | 1.706 1.817 2.371 2.378 |
| VASP | supercell distorted for a carrier | pbesol | 300 eV | 72 | one point | −463.18550 | 1.702 1.800 2.371 2.374 |
| VASP | supercell distorted for a carrier | pbesol | 300 eV | 72 | one point | −463.19576 | 1.696 1.806 2.371 2.375 |
| VASP | supercell distorted for a carrier | pbesol | 300 eV | 72 | one point | −463.17004 | 1.712 1.832 2.373 2.377 |
| VASP | supercell distorted for a carrier | pbesol | 300 eV | 72 | one point | −463.16373 | 1.704 1.821 2.369 2.373 |
| VASP | supercell distorted for a carrier | pbesol | 300 eV | 72 | one point | −463.18803 | 1.705 1.816 2.371 2.376 |
| VASP | supercell distorted for a carrier | r2scan+rvv10 | 420 eV | 72 | one point | −745.15225 | 1.356 1.463 2.144 2.159 |
| VASP | supercell distorted for a carrier | r2scan+rvv10 | 420 eV | 72 | one point | −745.16801 | 1.338 1.448 2.146 2.160 |
| VASP | supercell | pbesol | 300 eV | 72 | one point | −463.32255 | 1.557 1.579 2.429 2.441 |
| VASP | supercell | pbesol | 300 eV | 72 | one point | −463.32224 | 1.558 1.577 2.428 2.440 |
